# Charges and bonding: VBSO3, polymorph S12

The nominal charges in VBSO3 are V +5, B +3, S -2 and O -2.

Charges and bonding of VBSO3 in polymorph S12
Structure: S12 (P-1), 48 atoms
Spins: collinear, with opposed sublattices, the lowest order found in this cell; U − J: V 1.9 eV, as calculated in VASP for this composition, chosen within the range tried to match HSE06's moment
Method: Bader basins of the density in r²SCAN+U with rVV10, by critic2

Bader charges (e) and basin volumes (Å³), as each element's mean (± is the change with lighter settings and to HSE06, and at least 0.01)
V: +2.04 ± 0.01, nominal charge +5, volume 8.0, sites from +2.01 to +2.06
B: +2.41 ± 0.02, nominal charge +3, volume 1.6
S: -0.23 ± 0.01, nominal charge -2, volume 23.7, sites from -0.26 to -0.22
O: -1.40 ± 0.01, nominal charge -2, volume 13.5, sites from -1.63 to -0.98
Nominal charges are assumed with the formula, for every polymorph alike, and need not be this structure's oxidation states

Hirshfeld charges (e), as each element's mean
V +0.44, B +0.27, S +0.03, O -0.25

Least density on the line between neighbours (e/Å³), as a mean, with their mean distance and the ELF there
B–O: 1.40 at 1.37 Å, ELF 0.75
S–S: 1.17 at 1.98 Å, ELF 0.82
V–O: 0.66 at 1.99 Å, ELF 0.16
V–S: 0.42 at 2.45 Å, ELF 0.28
Only the outer shell of B counts in this ELF, which raises it beside that element even where a bond is ionic. A high value there doesn't show covalent bonding.

Range of the smooth density's electrostatic energy at the nuclei, among each element's sites (eV; not core levels: no exchange, correlation or one-centre terms)
V 0.90, B 0.13, S 0.17, O 1.01

Moments of 0.1 μB or more, in spheres (radii O 0.61 Å, V 0.77 Å; the spin outside is missed, so projected moments can be larger)
V +1.18, -0.97, +1.18, -1.00, -1.18, +1.00, -1.18, +0.97; O -0.16, -0.15, +0.15, +0.16

Wall time and hardware
r²SCAN+rVV10+U, self-consistent (for the charges; the 2 passes that it took to settle the electrons), in VASP at 600 eV, 48 atoms of S12 (P-1), 8 k-points, 204 bands: 9707 s on 16 CPU cores (AMD EPYC)
r²SCAN+rVV10+U, ELF of converged orbitals (for the charges), in VASP at 600 eV, 48 atoms of S12 (P-1), 8 k-points, 204 bands: 12 s on 16 CPU cores (AMD EPYC)
r²SCAN+U, self-consistent (for the charges' error bars), in VASP at 500 eV, 48 atoms of S12 (P-1), 2 k-points, 204 bands: 585 s on 16 CPU cores (AMD EPYC)
HSE06, self-consistent from converged r²SCAN+U orbitals (for the charges' error bars), in VASP at 500 eV, 48 atoms of S12 (P-1), 2 k-points, 184 bands: 536 s on 16 CPU cores (AMD EPYC)
Bader basins in critic2, 48 atoms of S12 (P-1), grid 108×128×144: 7.7 s with 16 CPU threads (AMD EPYC)
Hirshfeld charges in critic2, 48 atoms of S12 (P-1), grid 108×128×144: 13.5 s with 16 CPU threads (AMD EPYC)
